# A search for spin spirals for F1-420: Fe5Ni4O2F14

Its self-consistent runs. A gap that is reported also takes in k-points off these meshes
| Program | Functional | Cutoff (eV) | Cell | Å³/atom | k-points | Energy (eV) | Band edges on its mesh (eV) | Pressure (GPa) | Largest force (eV/Å) |
| --- | --- | --- | --- | --- | --- | --- | --- | --- | --- |
| Our DFT code | r2scan+rvv10 (spin) | 500 | Ni8Fe10O4F28 | 11.326 | 68 | −116554.51791 |  | −0.928 | 0.3740 |
| Our DFT code | r2scan+rvv10 (spin) | 500 | Ni8Fe10O4F28 | 11.326 | 68 | −116553.93698 | 9.3394 9.8137 | −0.555 | 1.4096 |
| Our DFT code | r2scan+rvv10 (spin) | 500 | Ni8Fe10O4F28 | 11.326 | 68 | −116553.87217 |  | −0.462 | 1.4213 |
| Our DFT code | r2scan+rvv10 (spin) | 500 | Ni8Fe10O4F28 | 11.326 | 68 | −116554.35101 |  | −0.767 | 0.2741 |
| Our DFT code | r2scan+rvv10 (spin) | 500 | Ni8Fe10O4F28 | 11.326 | 68 | −116553.45311 |  | −0.178 | 2.0236 |
| Our DFT code | r2scan+rvv10 (spin) | 500 | Ni8Fe10O4F28 | 11.326 | 68 | −116554.13525 |  | −0.538 | 0.1980 |
| Our DFT code | r2scan+rvv10 (spin) | 500 | Ni8Fe10O4F28 | 11.326 | 68 | −116553.58537 |  | −0.287 | 1.5178 |
| Our DFT code | r2scan+rvv10 (spin) | 500 | Ni8Fe10O4F28 | 11.326 | 68 | −116553.80837 |  | −0.464 | 2.0162 |
| Our DFT code | r2scan+rvv10 (spin) | 500 | Ni8Fe10O4F28 | 11.326 | 68 | −116554.22326 |  | −0.648 | 0.3437 |
| Our DFT code | r2scan+rvv10 (spin) | 500 | Ni8Fe10O4F28 | 11.326 | 68 | −116553.55668 |  | −0.241 | 1.5042 |
| Our DFT code | r2scan+rvv10 (spin) | 500 | Ni8Fe10O4F28 | 11.326 | 68 | −116553.90200 |  | −0.528 | 1.4388 |
| Our DFT code | r2scan+rvv10 (spin) | 500 | Ni8Fe10O4F28 | 11.326 | 68 | −116554.45348 |  | −0.847 | 0.3722 |
| Our DFT code | r2scan+rvv10 (spin) | 500 | Ni8Fe10O4F28 | 11.326 | 68 | −116554.35216 |  | −0.748 | 0.2713 |
| Our DFT code | r2scan+rvv10 (spin) | 500 | Ni8Fe10O4F28 | 11.326 | 68 | −116554.33596 |  | −0.748 | 0.4202 |
| Our DFT code | r2scan+rvv10 (spin) | 500 | Ni8Fe10O4F28 | 11.326 | 68 | −116553.77803 |  | −0.437 | 1.4616 |
| Our DFT code | r2scan+rvv10 (spin) | 500 | Ni8Fe10O4F28 | 11.326 | 68 | −116553.97793 |  | −0.612 | 1.4240 |
| Our DFT code | r2scan+rvv10 (spin) | 500 | Ni8Fe10O4F28 | 11.326 | 68 | −116553.91628 |  | −0.537 | 1.3455 |
| Our DFT code | r2scan+rvv10 (spin) | 500 | Ni8Fe10O4F28 | 11.326 | 68 | −116553.89533 |  | −0.509 | 1.3531 |
| Our DFT code | r2scan+rvv10 (spin) | 500 | Ni8Fe10O4F28 | 11.326 | 68 | −116554.32862 |  | −0.807 | 0.4124 |
| Our DFT code | r2scan+rvv10 (spin) | 500 | Ni8Fe10O4F28 | 11.326 | 68 | −116553.55740 |  | −0.253 | 1.5044 |
| Our DFT code | r2scan+rvv10 (spin) | 500 | Ni8Fe10O4F28 | 11.326 | 68 | −116553.56876 |  | −0.291 | 1.7814 |
| Our DFT code | r2scan+rvv10 (spin) | 500 | Ni8Fe10O4F28 | 11.326 | 68 | −116554.47980 |  | −0.867 | 0.3516 |
| Our DFT code | r2scan+rvv10 (spin) | 500 | Ni8Fe10O4F28 | 11.326 | 68 | −116554.28023 |  | −0.683 | 0.2717 |
| Our DFT code | r2scan+rvv10 (spin) | 500 | Ni8Fe10O4F28 | 11.326 | 68 | −116553.91507 |  | −0.271 | 0.0483 |
